# A search for the easiest hydrolysis for F1-1: Ce2CuSi3S9F

Its self-consistent runs, the preliminary ones and those for corrections included. Energies and band edges depend on the cutoff and k-points, and different programs and functionals share no zero
| Program | Functional | Cutoff (eV) | Cell | Å³/atom | k-points | Energy (eV) | Pressure (GPa) | Largest force (eV/Å) |
| --- | --- | --- | --- | --- | --- | --- | --- | --- |
| VASP | r2scan+rvv10 (spin) | 500 | Cu16Si4 | 11.700 | 4 | −205.63781 |  | 0.0251 |
| VASP | r2scan+rvv10 | 600 | Cu16Si4 | 11.543 | 6 | −205.21477 | 0.151 | 0.0025 |
| VASP | r2scan+rvv10 (spin) | 500 | Cu16Si4 | 11.543 | 11 | −205.45638 |  | 0.2121 |
| VASP | r2scan+rvv10 | 500 | Cu16Si4 | 11.543 | 11 | −205.45639 |  | 0.2121 |
| VASP | r2scan+rvv10 | 600 | Cu16Si4 | 11.543 | 22 | −205.35498 | −0.028 | 0.1921 |
| VASP | r2scan+rvv10 (spin) | 500 | Si4S8 | 24.853 | 9 | −106.35600 |  | 0.0833 |
| VASP | r2scan+rvv10 | 600 | Si4S8 | 22.899 | 6 | −106.43515 | 0.018 | 0.0068 |
| VASP | r2scan+rvv10 | 600 | Si4S8 | 22.821 | 7 | −106.44437 | 0.019 | 0.0027 |
| VASP | r2scan+rvv10 | 600 | Si4S8 | 22.821 | 28 | −106.44898 | 0.081 | 0.0061 |
| VASP | r2scan+rvv10 (spin) | 500 | Cu5Si2S7 | 17.419 | 11 | −132.75445 |  | 0.1112 |
| VASP | r2scan+rvv10 | 600 | Cu5Si2S7 | 17.182 | 12 | −132.78664 | 0.004 | 0.0155 |
| VASP | r2scan+rvv10 (spin) | 500 | Cu5Si2S7 | 17.182 | 35 | −132.77059 |  | 0.0468 |
| VASP | r2scan+rvv10 | 500 | Cu5Si2S7 | 17.182 | 35 | −132.77059 |  | 0.0463 |
| VASP | r2scan+rvv10 | 600 | Cu5Si2S7 | 17.182 | 58 | −132.75228 | 0.090 | 0.0596 |
| VASP | r2scan+rvv10 (spin) | 500 | Ce6Si2Cu2S14 | 22.105 | 6 | −375.72164 |  | 0.1084 |
| VASP | r2scan+rvv10 (spin) | 600 | Ce6Si2Cu2S14 | 21.690 | 6 | −375.81417 | −0.012 | 0.0063 |
| VASP | r2scan+rvv10 (spin) | 600 | Ce6Si2Cu2S14 | 21.690 | 16 | −375.81112 | 0.152 | 0.0043 |
| VASP | r2scan+rvv10 | 500 | Ce6Si2Cu2S14 | 21.690 | 9 | −372.20827 |  | 0.2024 |
| VASP | r2scan+rvv10 (spin) | 500 | Ce6Si2Cu2S14 | 21.690 | 9 | −375.77816 |  | 0.0119 |
| VASP | r2scan+rvv10 (spin) | 500 | Ce6Si2Cu2S14 | 21.690 | 9 | −375.77586 |  | 0.0332 |
| VASP | r2scan+rvv10 (spin) | 500 | Ce6Si2Cu2S14 | 21.690 | 15 | −375.77693 |  | 0.0307 |
| VASP | r2scan+rvv10 (spin) | 600 | Ce6Si2Cu2S14 | 21.690 | 9 | −375.80695 | 0.113 | 0.0061 |
| VASP | r2scan+rvv10 (spin) | 500 | Si2S4 | 27.699 | 11 | −53.10317 |  | 0.0246 |
| VASP | r2scan+rvv10 | 600 | Si2S4 | 24.279 | 8 | −53.18074 | 0.004 | 0.0025 |
| VASP | r2scan+rvv10 | 600 | Si2S4 | 24.246 | 8 | −53.18081 | 0.006 | 0.0011 |
| VASP | r2scan+rvv10 | 600 | Si2S4 | 24.246 | 30 | −53.17896 | 0.072 | 0.0045 |
| VASP | r2scan+rvv10 (spin) | 500 | Si4Cu10S14 | 17.481 | 6 | −265.29824 |  | 0.1703 |
| VASP | r2scan+rvv10 | 600 | Si4Cu10S14 | 17.214 | 11 | −265.29843 | 0.005 | 0.0203 |
| VASP | r2scan+rvv10 (spin) | 500 | Si4Cu10S14 | 17.214 | 18 | −265.31546 |  | 0.0292 |
| VASP | r2scan+rvv10 | 500 | Si4Cu10S14 | 17.214 | 18 | −265.31547 |  | 0.0284 |
| VASP | r2scan+rvv10 | 600 | Si4Cu10S14 | 17.214 | 36 | −265.28272 | 0.033 | 0.0246 |
| VASP | r2scan+rvv10 | 600 | O1H2 | 650.000 | 1 | −15.06425 | −0.002 | 0.0013 |
| VASP | r2scan+rvv10 | 600 | O1H2 | 650.000 | 1 | −15.06427 | −0.002 | 0.0012 |
| VASP | r2scan+rvv10 | 600 | S1H2 | 650.000 | 1 | −14.82476 | −0.001 | 0.0001 |
| VASP | r2scan+rvv10 | 600 | S1H2 | 650.000 | 1 | −14.82476 | −0.001 | 0.0002 |
| VASP | r2scan+rvv10 (spin) | 500 | Si3O6 | 12.652 | 13 | −88.07432 |  | 0.0494 |
| VASP | r2scan+rvv10 | 600 | Si3O6 | 12.206 | 7 | −88.09408 | −0.076 | 0.0245 |
| VASP | r2scan+rvv10 | 600 | Si3O6 | 12.206 | 27 | −88.09413 | −0.070 | 0.0245 |
| VASP | r2scan+rvv10 (spin) | 500 | Cu3Si1S4 | 17.395 | 8 | −76.10761 |  | 0.1190 |
| VASP | r2scan+rvv10 | 600 | Cu3Si1S4 | 17.201 | 12 | −76.01543 | 0.013 | 0.0098 |
| VASP | r2scan+rvv10 (spin) | 500 | Cu3Si1S4 | 17.201 | 27 | −76.01152 |  | 0.0584 |
| VASP | r2scan+rvv10 | 500 | Cu3Si1S4 | 17.201 | 27 | −76.01152 |  | 0.0598 |
| VASP | r2scan+rvv10 | 600 | Cu3Si1S4 | 17.201 | 48 | −76.00101 | 0.069 | 0.0548 |
| VASP | r2scan+rvv10 (spin) | 500 | Ce6Cu1Si2S14 | 22.643 | 6 | −364.36941 |  | 0.1821 |
| VASP | r2scan+rvv10 (spin) | 600 | Ce6Cu1Si2S14 | 21.913 | 6 | −364.53010 | −0.039 | 0.0182 |
| VASP | r2scan+rvv10 | 500 | Ce6Cu1Si2S14 | 21.913 | 16 | −361.90749 |  | 0.2793 |
| VASP | r2scan+rvv10 (spin) | 500 | Ce6Cu1Si2S14 | 21.913 | 16 | −364.44093 |  | 0.0680 |
| VASP | r2scan+rvv10 (spin) | 500 | Ce6Cu1Si2S14 | 21.913 | 16 | −364.41440 |  | 0.0699 |
| VASP | r2scan+rvv10 (spin) | 500 | Ce6Cu1Si2S14 | 21.913 | 40 | −364.46751 |  | 0.0404 |
